# A search for hops corrected by DFT for S99: Fr3Pd5

Its self-consistent runs
| Program | Functional | Cutoff (eV) | Cell | Å³/atom | k-points | Energy (eV) | Pressure (GPa) | Largest force (eV/Å) |
| --- | --- | --- | --- | --- | --- | --- | --- | --- |
| VASP | r2scan+rvv10 | 600 | Fr17Pd30 | 35.146 | 19 | −1682.04386 | −0.162 | 0.2352 |
| VASP | r2scan+rvv10 | 600 | Fr17Pd30 | 35.146 | 19 | −1682.09781 | −0.195 | 0.0610 |
| VASP | r2scan+rvv10 | 600 | Fr17Pd30 | 35.146 | 19 | −1682.10804 | −0.122 | 0.1110 |
| VASP | r2scan+rvv10 | 600 | Fr17Pd30 | 35.146 | 19 | −1682.15454 | −0.187 | 0.0733 |
| VASP | r2scan+rvv10 | 600 | Fr17Pd30 | 35.146 | 19 | −1681.99211 | −0.069 | 0.1377 |
| VASP | r2scan+rvv10 | 600 | Fr17Pd30 | 35.146 | 19 | −1682.02776 | −0.091 | 0.0509 |
| VASP | r2scan+rvv10 | 600 | Fr17Pd30 | 35.146 | 19 | −1681.84208 | 0.057 | 0.1819 |
| VASP | r2scan+rvv10 | 600 | Fr17Pd30 | 35.146 | 19 | −1681.88652 | −0.006 | 0.0717 |
| VASP | r2scan+rvv10 | 600 | Fr17Pd30 | 35.146 | 19 | −1681.84038 | −0.023 | 0.2127 |
| VASP | r2scan+rvv10 | 600 | Fr17Pd30 | 35.146 | 19 | −1681.90151 | −0.085 | 0.0380 |
| VASP | r2scan+rvv10 | 600 | Fr17Pd30 | 35.146 | 19 | −1681.91459 | −0.049 | 0.2009 |
| VASP | r2scan+rvv10 | 600 | Fr17Pd30 | 35.146 | 19 | −1681.98435 | −0.072 | 0.0759 |
| VASP | r2scan+rvv10 | 600 | Fr17Pd30 | 35.146 | 19 | −1681.85721 | −0.102 | 0.3090 |
| VASP | r2scan+rvv10 | 600 | Fr17Pd30 | 35.146 | 19 | −1681.90993 | −0.085 | 0.0753 |
| VASP | r2scan+rvv10 | 600 | Fr17Pd30 | 35.146 | 19 | −1681.49121 | −0.507 | 0.2546 |
| VASP | r2scan+rvv10 | 600 | Fr17Pd30 | 35.146 | 19 | −1681.65957 | −0.512 | 0.0758 |
| VASP | r2scan+rvv10 | 600 | Fr17Pd30 | 35.146 | 19 | −1681.69649 | −0.525 | 0.0663 |
